# A comparison of methods: K3Na7Li8Si6O3F36 (part 1 of 2)

The nominal charges in K3Na7Li8Si6O3F36 are K +1, Na +1, Li +1, Si +4, O -2 and F -1.

VASP's OUTCAR for polymorph F1, relaxed in r2SCAN+D3(BJ)
  FREE ENERGIE OF THE ION-ELECTRON SYSTEM (eV)
  ---------------------------------------------------
  free  energy   TOTEN  =      -472.43652662 eV
  energy  without entropy=     -472.43652662  energy(sigma->0) =     -472.43652662
 Edisp (eV)   -3.95401
  in kB      -2.63776    -2.62524    -2.71125    -0.00152    -0.01402    -0.00012
  external pressure =       -2.66 kB  Pullay stress =        0.00 kB
 VOLUME and BASIS-vectors are now :
 -----------------------------------------------------------------------------
  energy-cutoff  :      600.00
  volume of cell :      738.68
      direct lattice vectors                 reciprocal lattice vectors
     7.618323368  0.007199826  0.003708988     0.131238407  0.019590212  0.011412283
    -1.541741323 10.332499914 -0.007026562    -0.000116859  0.096800009  0.052123862
    -0.061747148 -5.054013122  9.385745371    -0.000051949  0.000064727  0.106579060
  length of vectors
     7.618327673 10.446892847 10.660163109     0.133182342  0.109941586  0.106579093

VASP's OUTCAR for polymorph F1, relaxed in r2SCAN+D4
  FREE ENERGIE OF THE ION-ELECTRON SYSTEM (eV)
  ---------------------------------------------------
  free  energy   TOTEN  =      -470.60920986 eV
  energy  without entropy=     -470.60920986  energy(sigma->0) =     -470.60920986
  Edisp (eV):   -2.10285
  in kB      -1.27924    -1.28744    -1.30027    -0.02671    -0.03456     0.00906
  external pressure =       -1.29 kB  Pullay stress =        0.00 kB
 VOLUME and BASIS-vectors are now :
 -----------------------------------------------------------------------------
  energy-cutoff  :      600.00
  volume of cell :      744.26
      direct lattice vectors                 reciprocal lattice vectors
     7.647498000 -0.000679703  0.009570654     0.130749351  0.019682604  0.011281951
    -1.558367545 10.353858657 -0.003133436    -0.000056470  0.096589582  0.051982570
    -0.049542870 -5.058978606  9.400109248    -0.000133140  0.000012158  0.106387584
  length of vectors
     7.647504019 10.470477941 10.675100604     0.132702977  0.109689280  0.106387668

VASP's OUTCAR for polymorph F1, relaxed in r2SCAN+rVV10
  FREE ENERGIE OF THE ION-ELECTRON SYSTEM (eV)
  ---------------------------------------------------
  free  energy   TOTEN  =      -454.85733577 eV
  energy  without entropy=     -454.85733577  energy(sigma->0) =     -454.85733577
  in kB      -2.79894    -2.79658    -2.63181     0.03081    -0.01957     0.09029
  external pressure =       -2.74 kB  Pullay stress =        0.00 kB
 VOLUME and BASIS-vectors are now :
 -----------------------------------------------------------------------------
  energy-cutoff  :      600.00
  volume of cell :      738.24
      direct lattice vectors                 reciprocal lattice vectors
     7.617278710  0.003910845  0.002904226     0.131265934  0.019798451  0.011489165
    -1.556589504 10.328265933 -0.013621153    -0.000069543  0.096879695  0.051941558
    -0.062532582 -5.034059727  9.389279752    -0.000040703  0.000134421  0.106576240
  length of vectors
     7.617280267 10.444914246 10.653836958     0.133246857  0.109925455  0.106576333

VASP's OUTCAR for polymorph F2, relaxed in r2SCAN+D3(BJ)
  FREE ENERGIE OF THE ION-ELECTRON SYSTEM (eV)
  ---------------------------------------------------
  free  energy   TOTEN  =      -472.46308155 eV
  energy  without entropy=     -472.46308155  energy(sigma->0) =     -472.46308155
 Edisp (eV)   -3.88804
  in kB      -3.28417    -3.25937    -3.25771    -0.01481     0.00525    -0.03545
  external pressure =       -3.27 kB  Pullay stress =        0.00 kB
 VOLUME and BASIS-vectors are now :
 -----------------------------------------------------------------------------
  energy-cutoff  :      600.00
  volume of cell :      750.26
      direct lattice vectors                 reciprocal lattice vectors
     7.805722454 -0.002211853 -0.001024761     0.128115233  0.001887815  0.027101882
    -0.152461919 10.412444439 -0.004578265     0.000033692  0.096061098  0.049299499
    -1.883439733 -4.737997184  9.233373060     0.000014236  0.000047840  0.108330236
  length of vectors
     7.805722835 10.413561581 10.547565625     0.130964074  0.107973035  0.108330247

VASP's OUTCAR for polymorph F2, relaxed in r2SCAN+D4
  FREE ENERGIE OF THE ION-ELECTRON SYSTEM (eV)
  ---------------------------------------------------
  free  energy   TOTEN  =      -470.66801516 eV
  energy  without entropy=     -470.66801516  energy(sigma->0) =     -470.66801516
  Edisp (eV):   -2.06933
  in kB      -1.52475    -1.45838    -1.41162    -0.00453    -0.03290     0.06262
  external pressure =       -1.46 kB  Pullay stress =        0.00 kB
 VOLUME and BASIS-vectors are now :
 -----------------------------------------------------------------------------
  energy-cutoff  :      600.00
  volume of cell :      756.04
      direct lattice vectors                 reciprocal lattice vectors
     7.834556610 -0.005389942 -0.003492097     0.127653039  0.001933009  0.027072622
    -0.157255866 10.427282455 -0.003022867     0.000087901  0.095917842  0.049159660
    -1.891390395 -4.742611404  9.256925297     0.000048185  0.000032051  0.108053496
  length of vectors
     7.834559243 10.428468629 10.571678510     0.130506558  0.107781781  0.108053512

VASP's OUTCAR for polymorph F2, relaxed in r2SCAN+rVV10
  FREE ENERGIE OF THE ION-ELECTRON SYSTEM (eV)
  ---------------------------------------------------
  free  energy   TOTEN  =      -454.88997638 eV
  energy  without entropy=     -454.88997638  energy(sigma->0) =     -454.88997638
  in kB      -2.73139    -2.88923    -2.89290     0.00591     0.08471    -0.02889
  external pressure =       -2.84 kB  Pullay stress =        0.00 kB
 VOLUME and BASIS-vectors are now :
 -----------------------------------------------------------------------------
  energy-cutoff  :      600.00
  volume of cell :      749.72
      direct lattice vectors                 reciprocal lattice vectors
     7.799208947  0.020109171  0.000497132     0.128210948  0.002116694  0.027085197
    -0.176225207 10.408871181  0.020734833    -0.000250594  0.095969191  0.049428770
    -1.870333794 -4.756278779  9.225144275    -0.000006346 -0.000215819  0.108286831
  length of vectors
     7.799234887 10.410383495 10.546261101     0.131057756  0.107950691  0.108287046

VASP's OUTCAR for polymorph F3, relaxed in r2SCAN+D3(BJ)
  FREE ENERGIE OF THE ION-ELECTRON SYSTEM (eV)
  ---------------------------------------------------
  free  energy   TOTEN  =      -472.52118895 eV
  energy  without entropy=     -472.52118895  energy(sigma->0) =     -472.52118895
 Edisp (eV)   -3.98987
  in kB      -2.99907    -3.16490    -2.95074    -0.06950    -0.01542     0.01532
  external pressure =       -3.04 kB  Pullay stress =        0.00 kB
 VOLUME and BASIS-vectors are now :
 -----------------------------------------------------------------------------
  energy-cutoff  :      600.00
  volume of cell :      731.88
      direct lattice vectors                 reciprocal lattice vectors
     7.438962717 -0.002307209  0.000839399     0.134428674  0.012764192  0.023293142
    -0.982912605 10.357803598 -0.003320765     0.000024350  0.096563785  0.049624152
    -1.182612703 -4.881872509  9.500230502    -0.000011869  0.000032626  0.105275892
  length of vectors
     7.438963122 10.404336769 10.746424130     0.137027601  0.108568512  0.105275897

VASP's OUTCAR for polymorph F3, relaxed in r2SCAN+D4
  FREE ENERGIE OF THE ION-ELECTRON SYSTEM (eV)
  ---------------------------------------------------
  free  energy   TOTEN  =      -470.67884930 eV
  energy  without entropy=     -470.67884930  energy(sigma->0) =     -470.67884930
  Edisp (eV):   -2.11242
  in kB      -3.10219    -3.24907    -3.18065    -0.04388     0.04956     0.00223
  external pressure =       -3.18 kB  Pullay stress =        0.00 kB
 VOLUME and BASIS-vectors are now :
 -----------------------------------------------------------------------------
  energy-cutoff  :      600.00
  volume of cell :      739.88
      direct lattice vectors                 reciprocal lattice vectors
     7.478020060 -0.003630985  0.001299952     0.133727384  0.012741872  0.023233593
    -0.989900343 10.394017405 -0.002687982     0.000038116  0.096225624  0.049510018
    -1.187378573 -4.898003571  9.520471457    -0.000018249  0.000025428  0.105047621
  length of vectors
     7.478021055 10.441049168 10.772171723     0.136327431  0.108215591  0.105047626

VASP's OUTCAR for polymorph F3, relaxed in r2SCAN+rVV10
  FREE ENERGIE OF THE ION-ELECTRON SYSTEM (eV)
  ---------------------------------------------------
  free  energy   TOTEN  =      -454.94396017 eV
  energy  without entropy=     -454.94396017  energy(sigma->0) =     -454.94396017
  in kB      -3.21199    -3.24343    -3.14128     0.02468    -0.00039    -0.01722
  external pressure =       -3.20 kB  Pullay stress =        0.00 kB
 VOLUME and BASIS-vectors are now :
 -----------------------------------------------------------------------------
  energy-cutoff  :      600.00
  volume of cell :      731.76
      direct lattice vectors                 reciprocal lattice vectors
     7.436959450  0.002871819 -0.001838148     0.134464374  0.012770041  0.023269818
    -0.983436288 10.358922676 -0.002007872    -0.000025027  0.096542369  0.049576353
    -1.180648198 -4.878538993  9.499612861     0.000026013  0.000022877  0.105282429
  length of vectors
     7.436960231 10.405499987 10.744148052     0.137059208  0.108527620  0.105282435

VASP's OUTCAR for polymorph S15, relaxed in r2SCAN+D3(BJ)
  FREE ENERGIE OF THE ION-ELECTRON SYSTEM (eV)
  ---------------------------------------------------
  free  energy   TOTEN  =      -472.46741951 eV
  energy  without entropy=     -472.46741951  energy(sigma->0) =     -472.46741951
 Edisp (eV)   -3.99800
  in kB      -2.39570    -2.33895    -2.49247    -0.02324     0.06034    -0.02318
  external pressure =       -2.41 kB  Pullay stress =        0.00 kB
 VOLUME and BASIS-vectors are now :
 -----------------------------------------------------------------------------
  energy-cutoff  :      600.00
  volume of cell :      730.06
      direct lattice vectors                 reciprocal lattice vectors
     7.430623011  0.004302841 -0.010687520     0.134606437  0.007418011  0.022606266
    -0.575188910 10.411870259  0.008349945     0.000019869  0.096003246  0.052465371
    -1.300294846 -5.155465066  9.434169769     0.000152472 -0.000076567  0.105976842
  length of vectors
     7.430631943 10.427749243 10.829272643     0.136692951  0.109404017  0.105976980

VASP's OUTCAR for polymorph S15, relaxed in r2SCAN+D4
  FREE ENERGIE OF THE ION-ELECTRON SYSTEM (eV)
  ---------------------------------------------------
  free  energy   TOTEN  =      -470.62157294 eV
  energy  without entropy=     -470.62157294  energy(sigma->0) =     -470.62157294
  Edisp (eV):   -2.11667
  in kB      -2.47030    -2.41326    -2.49222     0.05604    -0.00770     0.02087
  external pressure =       -2.46 kB  Pullay stress =        0.00 kB
 VOLUME and BASIS-vectors are now :
 -----------------------------------------------------------------------------
  energy-cutoff  :      600.00
  volume of cell :      738.01
      direct lattice vectors                 reciprocal lattice vectors
     7.459043151  0.000391286 -0.004993574     0.134080068  0.007468960  0.022415309
    -0.582897070 10.444338683  0.006536909     0.000029974  0.095714607  0.052272407
    -1.295242798 -5.171973480  9.471005028     0.000070673 -0.000062124  0.105561155
  length of vectors
     7.459044833 10.460593781 10.868619959     0.136145863  0.109058202  0.105561197

VASP's OUTCAR for polymorph S15, relaxed in r2SCAN+rVV10
  FREE ENERGIE OF THE ION-ELECTRON SYSTEM (eV)
  ---------------------------------------------------
  free  energy   TOTEN  =      -454.88001935 eV
  energy  without entropy=     -454.88001935  energy(sigma->0) =     -454.88001935
  in kB      -2.79650    -2.67553    -2.84957     0.19143     0.20009     0.03393
  external pressure =       -2.77 kB  Pullay stress =        0.00 kB
 VOLUME and BASIS-vectors are now :
 -----------------------------------------------------------------------------
  energy-cutoff  :      600.00
  volume of cell :      729.87
      direct lattice vectors                 reciprocal lattice vectors
     7.424005916  0.009652270  0.005504463     0.134671514  0.007665539  0.022507627
    -0.594247584 10.409858270  0.010265254    -0.000163810  0.096001575  0.052592004
    -1.282841428 -5.172125846  9.437215658    -0.000078372 -0.000108896  0.105893123
  length of vectors
     7.424014231 10.426810863 10.837786087     0.136754417  0.109463455  0.105893208

VASP's OUTCAR for polymorph S18, relaxed in r2SCAN+D3(BJ)
  FREE ENERGIE OF THE ION-ELECTRON SYSTEM (eV)
  ---------------------------------------------------
  free  energy   TOTEN  =      -472.49154187 eV
  energy  without entropy=     -472.49154187  energy(sigma->0) =     -472.49154187
 Edisp (eV)   -4.01360
  in kB      -3.22940    -3.30937    -3.31411     0.05644    -0.02077     0.04381
  external pressure =       -3.28 kB  Pullay stress =        0.00 kB
 VOLUME and BASIS-vectors are now :
 -----------------------------------------------------------------------------
  energy-cutoff  :      600.00
  volume of cell :      727.13
      direct lattice vectors                 reciprocal lattice vectors
     7.439598762  0.001679378  0.000378499     0.134413201  0.006146087  0.024820160
    -0.475858051 10.396766866  0.002504730    -0.000024403  0.096169872  0.052959442
    -1.498949885 -5.176483719  9.399366277    -0.000005406 -0.000025875  0.106375039
  length of vectors
     7.439598962 10.407651437 10.834709080     0.136823694  0.109787738  0.106375043

VASP's OUTCAR for polymorph S18, relaxed in r2SCAN+D4
  FREE ENERGIE OF THE ION-ELECTRON SYSTEM (eV)
  ---------------------------------------------------
  free  energy   TOTEN  =      -470.63642853 eV
  energy  without entropy=     -470.63642853  energy(sigma->0) =     -470.63642853
  Edisp (eV):   -2.12366
  in kB      -3.35324    -3.39311    -3.41014     0.05013     0.00174     0.03497
  external pressure =       -3.39 kB  Pullay stress =        0.00 kB
 VOLUME and BASIS-vectors are now :
 -----------------------------------------------------------------------------
  energy-cutoff  :      600.00
  volume of cell :      735.43
      direct lattice vectors                 reciprocal lattice vectors
     7.472279561 -0.004465283 -0.000011824     0.133831737  0.006239393  0.024731941
    -0.486554973 10.429431803  0.001745720     0.000057377  0.095876346  0.052762515
    -1.501744156 -5.192028898  9.436224225     0.000000157 -0.000017729  0.105964861
  length of vectors
     7.472280895 10.440775188 10.874498941     0.136240716  0.109435643  0.105964862

VASP's OUTCAR for polymorph S18, relaxed in r2SCAN+rVV10
  FREE ENERGIE OF THE ION-ELECTRON SYSTEM (eV)
  ---------------------------------------------------
  free  energy   TOTEN  =      -454.90840873 eV
  energy  without entropy=     -454.90840873  energy(sigma->0) =     -454.90840873
  in kB      -3.19283    -3.12508    -3.31601     0.27615     0.10098     0.00464
  external pressure =       -3.21 kB  Pullay stress =        0.00 kB
 VOLUME and BASIS-vectors are now :
 -----------------------------------------------------------------------------
  energy-cutoff  :      600.00
  volume of cell :      726.11
      direct lattice vectors                 reciprocal lattice vectors
     7.428148018  0.017415538  0.006683573     0.134585392  0.006495828  0.024935614
    -0.501838216 10.390697512  0.001760906    -0.000273247  0.096217756  0.052970406
    -1.492276401 -5.181425595  9.404069602    -0.000095600 -0.000022633  0.106309301
  length of vectors
     7.428171440 10.402809211 10.840229939     0.137029954  0.109835309  0.106309346

VASP's OUTCAR for polymorph S35, relaxed in r2SCAN+D3(BJ)
  FREE ENERGIE OF THE ION-ELECTRON SYSTEM (eV)
  ---------------------------------------------------
  free  energy   TOTEN  =      -472.43021841 eV
  energy  without entropy=     -472.43021841  energy(sigma->0) =     -472.43021841
 Edisp (eV)   -3.98672
  in kB      -3.14105    -3.14033    -3.13413     0.00081    -0.02144     0.01742
  external pressure =       -3.14 kB  Pullay stress =        0.00 kB
 VOLUME and BASIS-vectors are now :
 -----------------------------------------------------------------------------
  energy-cutoff  :      600.00
  volume of cell :      732.32
      direct lattice vectors                 reciprocal lattice vectors
     7.462262380 -0.002293183  0.002276693     0.134001661  0.004142950  0.023696399
    -0.320050257 10.369214512 -0.003032945     0.000013422  0.096455284  0.053160468
    -1.512531625 -5.216503685  9.465297523    -0.000032227  0.000029910  0.105660417
  length of vectors
     7.462263080 10.374153023 10.912906112     0.136143778  0.110134723  0.105660426

VASP's OUTCAR for polymorph S35, relaxed in r2SCAN+D4
  FREE ENERGIE OF THE ION-ELECTRON SYSTEM (eV)
  ---------------------------------------------------
  free  energy   TOTEN  =      -470.58940682 eV
  energy  without entropy=     -470.58940682  energy(sigma->0) =     -470.58940682
  Edisp (eV):   -2.10952
  in kB      -3.32517    -3.33815    -3.37734    -0.01436    -0.00107    -0.00037
  external pressure =       -3.35 kB  Pullay stress =        0.00 kB
 VOLUME and BASIS-vectors are now :
 -----------------------------------------------------------------------------
  energy-cutoff  :      600.00
  volume of cell :      741.01
      direct lattice vectors                 reciprocal lattice vectors
     7.496614706 -0.006482848 -0.000954765     0.133400190  0.004202008  0.023655749
    -0.327330862 10.401267391 -0.001699666     0.000089892  0.096153608  0.052929683
    -1.520687469 -5.230588783  9.504622900     0.000013416  0.000017617  0.105223801
  length of vectors
     7.496617570 10.406416853 10.954880459     0.135546531  0.109759172  0.105223803

VASP's OUTCAR for polymorph S35, relaxed in r2SCAN+rVV10
  FREE ENERGIE OF THE ION-ELECTRON SYSTEM (eV)
  ---------------------------------------------------
  free  energy   TOTEN  =      -454.84312803 eV
  energy  without entropy=     -454.84312803  energy(sigma->0) =     -454.84312803
  in kB      -3.33037    -3.34148    -3.41573     0.05851     0.02774     0.04635
  external pressure =       -3.36 kB  Pullay stress =        0.00 kB
 VOLUME and BASIS-vectors are now :
 -----------------------------------------------------------------------------
  energy-cutoff  :      600.00
  volume of cell :      731.87
      direct lattice vectors                 reciprocal lattice vectors
     7.459688819  0.021721578  0.010858918     0.134005991  0.004471065  0.023933182
    -0.346948894 10.365022505  0.006289949    -0.000358236  0.096434052  0.053194310
    -1.515074856 -5.223313820  9.458954641    -0.000153601 -0.000069259  0.105657079
  length of vectors
     7.459728348 10.370829505 10.911016542     0.136199828  0.110133053  0.105657214

VASP's OUTCAR for polymorph S27, relaxed in r2SCAN+D3(BJ)
  FREE ENERGIE OF THE ION-ELECTRON SYSTEM (eV)
  ---------------------------------------------------
  free  energy   TOTEN  =      -472.44271844 eV
  energy  without entropy=     -472.44271844  energy(sigma->0) =     -472.44271844
 Edisp (eV)   -3.99333
  in kB      -3.04829    -3.06066    -3.16058     0.00265     0.02660    -0.01957
  external pressure =       -3.09 kB  Pullay stress =        0.00 kB
 VOLUME and BASIS-vectors are now :
 -----------------------------------------------------------------------------
  energy-cutoff  :      600.00
  volume of cell :      731.04
      direct lattice vectors                 reciprocal lattice vectors
     7.403298439 -0.001484536 -0.005628999     0.135091340  0.006065157  0.019986176
    -0.466669286 10.402639416 -0.002534692     0.000058789  0.096144748  0.051963976
    -1.174341664 -5.130964135  9.494737236     0.000080105  0.000029262  0.105347224
  length of vectors
     7.403300728 10.413102010 10.856146023     0.136696392  0.109288933  0.105347259

VASP's OUTCAR for polymorph S27, relaxed in r2SCAN+D4
  FREE ENERGIE OF THE ION-ELECTRON SYSTEM (eV)
  ---------------------------------------------------
  free  energy   TOTEN  =      -470.59769918 eV
  energy  without entropy=     -470.59769918  energy(sigma->0) =     -470.59769918
  Edisp (eV):   -2.11772
  in kB      -2.45973    -2.42824    -2.45661     0.00165     0.00152    -0.01535
  external pressure =       -2.45 kB  Pullay stress =        0.00 kB
 VOLUME and BASIS-vectors are now :
 -----------------------------------------------------------------------------
  energy-cutoff  :      600.00
  volume of cell :      738.13
      direct lattice vectors                 reciprocal lattice vectors
     7.431592963 -0.008271547 -0.009735572     0.134593713  0.006172926  0.019991352
    -0.477990304 10.428053392 -0.001856175     0.000174588  0.095912394  0.051781639
    -1.179369768 -5.141828660  9.527914023     0.000137561  0.000024993  0.104985282
  length of vectors
     7.431603943 10.439002621 10.890842972     0.136210229  0.108997963  0.104985375

VASP's OUTCAR for polymorph S27, relaxed in r2SCAN+rVV10
  FREE ENERGIE OF THE ION-ELECTRON SYSTEM (eV)
  ---------------------------------------------------
  free  energy   TOTEN  =      -454.86007057 eV
  energy  without entropy=     -454.86007057  energy(sigma->0) =     -454.86007057
  in kB      -2.51219    -2.43395    -2.61486     0.02342     0.07603    -0.02954
  external pressure =       -2.52 kB  Pullay stress =        0.00 kB
 VOLUME and BASIS-vectors are now :
 -----------------------------------------------------------------------------
  energy-cutoff  :      600.00
  volume of cell :      729.35
      direct lattice vectors                 reciprocal lattice vectors
     7.393248695  0.025418280  0.021751969     0.135176550  0.006477344  0.020297366
    -0.499733616 10.396517413  0.010368045    -0.000483643  0.096110876  0.052074272
    -1.176796346 -5.141189237  9.477905892    -0.000309704 -0.000120003  0.105404991
  length of vectors
     7.393324388 10.408526097 10.846537536     0.136845309  0.109312691  0.105405514

VASP's OUTCAR for polymorph S53, relaxed in r2SCAN+D3(BJ)
  FREE ENERGIE OF THE ION-ELECTRON SYSTEM (eV)
  ---------------------------------------------------
  free  energy   TOTEN  =      -472.36341209 eV
  energy  without entropy=     -472.36341209  energy(sigma->0) =     -472.36341209
 Edisp (eV)   -3.97766
  in kB      -3.05107    -2.99009    -3.08643    -0.03710    -0.04027    -0.00164
  external pressure =       -3.04 kB  Pullay stress =        0.00 kB
 VOLUME and BASIS-vectors are now :
 -----------------------------------------------------------------------------
  energy-cutoff  :      600.00
  volume of cell :      734.20
      direct lattice vectors                 reciprocal lattice vectors
     7.444166429 -0.002319539 -0.000599355     0.134336835  0.005315593  0.022404539
    -0.412321654 10.436722418 -0.003900337     0.000034069  0.095836396  0.052255600
    -1.372505017 -5.153380990  9.452158609     0.000008532  0.000039883  0.105818923
  length of vectors
     7.444166815 10.444864728 10.852852529     0.136296017  0.109157060  0.105818931

VASP's OUTCAR for polymorph S53, relaxed in r2SCAN+D4
  FREE ENERGIE OF THE ION-ELECTRON SYSTEM (eV)
  ---------------------------------------------------
  free  energy   TOTEN  =      -470.52672240 eV
  energy  without entropy=     -470.52672240  energy(sigma->0) =     -470.52672240
  Edisp (eV):   -2.10051
  in kB      -4.19076    -4.17282    -4.27255    -0.02379    -0.01988    -0.02869
  external pressure =       -4.21 kB  Pullay stress =        0.00 kB
 VOLUME and BASIS-vectors are now :
 -----------------------------------------------------------------------------
  energy-cutoff  :      600.00
  volume of cell :      744.63
      direct lattice vectors                 reciprocal lattice vectors
     7.489004981 -0.008144044 -0.000345933     0.133535991  0.005400735  0.022309690
    -0.422952812 10.479258468 -0.005211664     0.000106211  0.095456775  0.052055138
    -1.376424915 -5.174314309  9.491273386     0.000004925  0.000052612  0.105389337
  length of vectors
     7.489009417 10.487791678 10.897354936     0.135494469  0.108727846  0.105389350

VASP's OUTCAR for polymorph S53, relaxed in r2SCAN+rVV10
  FREE ENERGIE OF THE ION-ELECTRON SYSTEM (eV)
  ---------------------------------------------------
  free  energy   TOTEN  =      -454.77806166 eV
  energy  without entropy=     -454.77806166  energy(sigma->0) =     -454.77806166
  in kB      -2.09677    -2.11511    -2.31822     0.01382     0.03837     0.04326
  external pressure =       -2.18 kB  Pullay stress =        0.00 kB
 VOLUME and BASIS-vectors are now :
 -----------------------------------------------------------------------------
  energy-cutoff  :      600.00
  volume of cell :      731.58
      direct lattice vectors                 reciprocal lattice vectors
     7.433680529  0.024356054  0.012505807     0.134466191  0.005668038  0.022649081
    -0.442680392 10.422272415  0.019943770    -0.000402235  0.095830899  0.052457429
    -1.370366094 -5.167071188  9.428862209    -0.000177496 -0.000210218  0.105916338
  length of vectors
     7.433730949 10.431688549 10.838817761     0.136478071  0.109249737  0.105916695

VASP's OUTCAR for polymorph S34, relaxed in r2SCAN+D3(BJ)
  FREE ENERGIE OF THE ION-ELECTRON SYSTEM (eV)
  ---------------------------------------------------
  free  energy   TOTEN  =      -472.45258119 eV
  energy  without entropy=     -472.45258119  energy(sigma->0) =     -472.45258119
 Edisp (eV)   -3.97595
  in kB      -3.09619    -3.05465    -3.16019     0.05461     0.01478     0.00774
  external pressure =       -3.10 kB  Pullay stress =        0.00 kB
 VOLUME and BASIS-vectors are now :
 -----------------------------------------------------------------------------
  energy-cutoff  :      600.00
  volume of cell :      733.49
      direct lattice vectors                 reciprocal lattice vectors
     7.683662438 -0.002938854 -0.010640337     0.130197792  0.007225034  0.035210612
    -0.579803104 10.485266935 -0.007592315     0.000112411  0.095417827  0.054820550
    -2.173800345 -5.232392933  9.111691190     0.000152134  0.000087944  0.109835907
  length of vectors
     7.683670367 10.501288110 10.729690587     0.135068329  0.110044842  0.109836048

VASP's OUTCAR for polymorph S34, relaxed in r2SCAN+D4
  FREE ENERGIE OF THE ION-ELECTRON SYSTEM (eV)
  ---------------------------------------------------
  free  energy   TOTEN  =      -470.61522626 eV
  energy  without entropy=     -470.61522626  energy(sigma->0) =     -470.61522626
  Edisp (eV):   -2.10207
  in kB      -2.90561    -2.99985    -3.00658    -0.03234    -0.03577    -0.01296
  external pressure =       -2.97 kB  Pullay stress =        0.00 kB
 VOLUME and BASIS-vectors are now :
 -----------------------------------------------------------------------------
  energy-cutoff  :      600.00
  volume of cell :      741.72
      direct lattice vectors                 reciprocal lattice vectors
     7.717156448  0.000267317  0.000389788     0.129579396  0.007138002  0.034941208
    -0.577934064 10.531773739 -0.008227317    -0.000006053  0.094993158  0.054689333
    -2.172348252 -5.256429070  9.129964071    -0.000005538  0.000085297  0.109577247
  length of vectors
     7.717156462 10.547622176 10.756643874     0.134397392  0.109611237  0.109577280

VASP's OUTCAR for polymorph S34, relaxed in r2SCAN+rVV10
  FREE ENERGIE OF THE ION-ELECTRON SYSTEM (eV)
  ---------------------------------------------------
  free  energy   TOTEN  =      -454.86563388 eV
  energy  without entropy=     -454.86563388  energy(sigma->0) =     -454.86563388
  in kB      -3.23551    -3.29340    -3.13937    -0.10851     0.20370    -0.15297
  external pressure =       -3.22 kB  Pullay stress =        0.00 kB
 VOLUME and BASIS-vectors are now :
 -----------------------------------------------------------------------------
  energy-cutoff  :      600.00
  volume of cell :      733.30
      direct lattice vectors                 reciprocal lattice vectors
     7.681797497 -0.003434737 -0.018903117     0.130266491  0.007039474  0.034736398
    -0.570924988 10.492049925  0.014793871     0.000177686  0.095242516  0.054901640
    -2.142643847 -5.239950879  9.097120400     0.000270395 -0.000140257  0.109907792
  length of vectors
     7.681821523 10.507582302 10.714737861     0.135001964  0.109933428  0.109908214

VASP's OUTCAR for polymorph S93, relaxed in r2SCAN+D3(BJ)
  FREE ENERGIE OF THE ION-ELECTRON SYSTEM (eV)
  ---------------------------------------------------
  free  energy   TOTEN  =      -472.05711284 eV
  energy  without entropy=     -472.05711284  energy(sigma->0) =     -472.05711284
 Edisp (eV)   -3.79244
  in kB      -2.69311    -2.65446    -2.60433    -0.02400     0.00305    -0.00679
  external pressure =       -2.65 kB  Pullay stress =        0.00 kB
 VOLUME and BASIS-vectors are now :
 -----------------------------------------------------------------------------
  energy-cutoff  :      600.00
  volume of cell :      768.49
      direct lattice vectors                 reciprocal lattice vectors
     8.188678280 -0.000319361  0.000432434     0.122119908 -0.020523246 -0.016631068
     1.609928698  9.581654728 -0.002544237     0.000004068  0.104365434  0.000042054
     1.333205459 -0.003998631  9.794500113    -0.000005391  0.000028016  0.102098860
  length of vectors
     8.188678298  9.715965429  9.884820952     0.124944259  0.104365443  0.102098864

VASP's OUTCAR for polymorph S93, relaxed in r2SCAN+D4
  FREE ENERGIE OF THE ION-ELECTRON SYSTEM (eV)
  ---------------------------------------------------
  free  energy   TOTEN  =      -470.30941631 eV
  energy  without entropy=     -470.30941631  energy(sigma->0) =     -470.30941631
  Edisp (eV):   -2.00988
  in kB      -2.86366    -2.77243    -2.85826     0.01974    -0.00734     0.02293
  external pressure =       -2.83 kB  Pullay stress =        0.00 kB
 VOLUME and BASIS-vectors are now :
 -----------------------------------------------------------------------------
  energy-cutoff  :      600.00
  volume of cell :      777.39
      direct lattice vectors                 reciprocal lattice vectors
     8.215479334 -0.000681645  0.002023874     0.121723842 -0.020391048 -0.016605858
     1.614775347  9.637792950  0.001924728     0.000008610  0.103756753 -0.000003059
     1.339468001  0.000178362  9.818315727    -0.000025093 -0.000016137  0.101853886
  length of vectors
     8.215479611  9.772131603  9.909263256     0.124532097  0.103756753  0.101853891
